# A pull to the peak of the stress for S1: SiMo3H22

Its self-consistent runs, the preliminary ones and those for corrections included. Energies and band edges depend on the cutoff and k-points, and different programs and functionals share no zero
| Program | Functional | Cutoff (eV) | Cell | Å³/atom | k-points | Energy (eV) | Pressure (GPa) | Largest force (eV/Å) |
| --- | --- | --- | --- | --- | --- | --- | --- | --- |
| Our DFT code | r2scan+rvv10 | 500 | Mo6Si2H44 | 10.402 | 43 | −31773.47868 | −0.000 | 0.0012 |
| Our DFT code | r2scan+rvv10 | 500 | Mo6Si2H44 | 10.404 | 85 | −31773.47822 | 0.001 | 0.0065 |
| Our DFT code | r2scan+rvv10 | 500 | Mo6Si2H44 | 10.449 | 64 | −31773.47156 | −0.284 | 0.0006 |
| Our DFT code | r2scan+rvv10 | 500 | Mo6Si2H44 | 10.554 | 64 | −31773.45602 | −0.594 | 0.0001 |
| Our DFT code | r2scan+rvv10 | 500 | Mo6Si2H44 | 10.554 | 64 | −31773.46764 | −0.331 | 0.0003 |
| Our DFT code | r2scan+rvv10 | 500 | Mo6Si2H44 | 10.449 | 64 | −31773.46439 | −0.426 | 0.0009 |
| Our DFT code | r2scan+rvv10 | 500 | Mo6Si2H44 | 10.449 | 64 | −31773.46700 | −0.283 | 0.0003 |
| Our DFT code | r2scan+rvv10 | 500 | Mo6Si2H44 | 10.449 | 64 | −31773.46371 | −0.272 | 0.0002 |
| Our DFT code | r2scan+rvv10 | 500 | Mo6Si2H44 | 10.479 | 64 | −31773.47178 | −0.276 | 0.0013 |
| Our DFT code | r2scan+rvv10 | 500 | Mo6Si2H44 | 10.488 | 64 | −31773.47179 | −0.280 | 0.0002 |
| Our DFT code | r2scan+rvv10 | 500 | Mo6Si2H44 | 10.736 | 64 | −31773.27506 | −0.913 | 0.0001 |
| Our DFT code | r2scan+rvv10 | 500 | Mo6Si2H44 | 10.636 | 64 | −31773.27644 | −0.970 | 0.0002 |
| Our DFT code | r2scan+rvv10 | 500 | Mo6Si2H44 | 10.675 | 64 | −31773.27649 | −0.983 | 0.0006 |
| Our DFT code | r2scan+rvv10 | 500 | Mo6Si2H44 | 10.912 | 64 | −31772.75367 | −1.751 | 0.0005 |
| Our DFT code | r2scan+rvv10 | 500 | Mo6Si2H44 | 10.916 | 64 | −31772.75501 | −1.631 | 0.0003 |
| Our DFT code | r2scan+rvv10 | 500 | Mo6Si2H44 | 10.909 | 64 | −31772.75513 | −1.637 | 0.0001 |
| Our DFT code | r2scan+rvv10 | 500 | Mo6Si2H44 | 11.132 | 64 | −31772.01488 | −2.087 | 0.0010 |
| Our DFT code | r2scan+rvv10 | 500 | Mo6Si2H44 | 11.139 | 64 | −31772.01497 | −2.109 | 0.0010 |
| Our DFT code | r2scan+rvv10 | 500 | Mo6Si2H44 | 11.358 | 64 | −31771.14139 | −2.382 | 0.0015 |
| Our DFT code | r2scan+rvv10 | 500 | Mo6Si2H44 | 11.565 | 64 | −31770.22303 | −2.372 | 0.0062 |
| Our DFT code | r2scan+rvv10 | 500 | Mo6Si2H44 | 11.505 | 64 | −31770.22374 | −2.357 | 0.0039 |
| Our DFT code | r2scan+rvv10 | 500 | Mo6Si2H44 | 11.639 | 64 | −31769.40217 | −2.234 | 0.0068 |
| Our DFT code | r2scan+rvv10 | 500 | Mo6Si2H44 | 11.472 | 64 | −31769.41577 | −2.010 | 0.0074 |
| Our DFT code | r2scan+rvv10 | 500 | Mo6Si2H44 | 11.451 | 64 | −31769.41717 | −1.908 | 0.0023 |
| Our DFT code | r2scan+rvv10 | 500 | Mo6Si2H44 | 11.250 | 64 | −31771.59271 | −2.277 | 0.0013 |
| Our DFT code | r2scan+rvv10 | 500 | Mo6Si2H44 | 11.304 | 64 | −31771.36923 | −2.339 | 0.0023 |
